# A search for the voltage window for S7: PoGeO3

Its self-consistent runs, the preliminary ones and those for corrections included. Energies and band edges depend on the cutoff and k-points, and different programs and functionals share no zero. More runs aren't shown, and the results use them
| Program | Functional | Cutoff (eV) | Cell | Å³/atom | k-points | Energy (eV) | Pressure (GPa) | Largest force (eV/Å) |
| --- | --- | --- | --- | --- | --- | --- | --- | --- |
| VASP | r2scan+rvv10 (spin) | 500 | Ge2O4 | 9.317 | 24 | −61.27382 |  | 0.2154 |
| VASP | r2scan+rvv10 | 600 | Ge2O4 | 9.285 | 16 | −61.29690 | −0.192 | 0.0018 |
| VASP | r2scan+rvv10 | 600 | Ge2O4 | 9.285 | 72 | −61.30058 | 0.066 | 0.0069 |
| VASP | r2scan+rvv10 (spin) | 500 | Li8Ge4O12 | 8.368 | 12 | −207.83634 |  | 0.1225 |
| VASP | r2scan+rvv10 | 600 | Li8Ge4O12 | 8.311 | 9 | −207.90506 | 0.043 | 0.0229 |
| VASP | r2scan+rvv10 | 600 | Li8Ge4O12 | 8.311 | 34 | −207.90520 | −0.057 | 0.0227 |
| VASP | r2scan+rvv10 (spin) | 500 | Ge6Po6O18 | 16.573 | 6 | −574.98982 |  | 0.5389 |
| VASP | r2scan+rvv10 | 600 | Ge6Po6O18 | 17.202 | 4 | −575.41577 | −0.028 | 0.0112 |
| VASP | r2scan+rvv10 | 600 | Ge6Po6O18 | 17.202 | 12 | −575.40616 | −0.108 | 0.0125 |
| VASP | r2scan+rvv10 (spin) | 500 | Ge12Po12O36 | 16.513 | 4 | −1132.31836 |  | 2.4779 |
| VASP | r2scan+rvv10 (spin) | 600 | Ge12Po12O36 | 15.802 | 6 | −1144.65472 | 0.323 | 0.2645 |
| VASP | r2scan+rvv10 (spin) | 600 | Ge12Po12O36 | 16.744 | 6 | −1146.08851 | −0.693 | 0.6758 |
| VASP | r2scan+rvv10 (spin) | 600 | Ge12Po12O36 | 16.526 | 4 | −1146.28092 | 0.057 | 0.0366 |
| VASP | r2scan+rvv10 | 600 | Ge12Po12O36 | 16.526 | 10 | −1146.27799 | 0.005 | 0.0363 |
